# A molecule's splitting by DFT for F1-1: LuTiFeIrPt

Its self-consistent runs, the preliminary ones and those for corrections included. Energies and band edges depend on the cutoff and k-points, and different programs and functionals share no zero. A gap that is reported also takes in k-points off these meshes
| Program | Functional | Cutoff (eV) | Cell | Å³/atom | k-points | Energy (eV) | Band edges on its mesh (eV) | Pressure (GPa) | Largest force (eV/Å) |
| --- | --- | --- | --- | --- | --- | --- | --- | --- | --- |
| Our DFT code | r2scan (spin) | 500 | Lu2Ti2Fe2Ir2Pt2 | 16.299 | 16 | −92446.97350 |  | 2.534 | 0.3529 |
| Our DFT code | r2scan (spin) | 500 | Lu2Ti2Fe2Ir2Pt2 | 16.444 | 67 | −92447.09963 |  | −0.016 | 0.0009 |
| Our DFT code | r2scan (spin) | 500 | Lu2Ti2Fe2Ir2Pt2 | 16.444 | 128 | −92447.10463 |  | −0.022 | 0.0081 |
| Our DFT code | r2scan (spin) | 500 | Lu2Pt2Ir2Ti2Fe2 | 34.449 | 35 | −92445.06934 |  | −0.696 | 0.0106 |
| Our DFT code | r2scan | 500 | C1O2 | 650.000 | 1 | −1387.52036 | −9.2875 −0.2820 | 0.000 | 0.0002 |
| Our DFT code | r2scan (spin) | 500 | Lu4Pt4Ir4Ti4Fe4C1O2 | 29.955 | 13 | −186278.07137 |  | 0.389 | 1.4635 |
| Our DFT code | r2scan (spin) | 500 | Lu4Pt4Ir4Ti4Fe4 | 34.449 | 9 | −184890.14290 |  | −0.656 | 0.0557 |
| Our DFT code | r2scan (spin) | 500 | Lu4Pt4Ir4Ti4Fe4C1O2 | 29.955 | 13 | −186277.68002 |  | −0.188 | 2.7761 |
| Our DFT code | r2scan (spin) | 500 | Lu4Pt4Ir4Ti4Fe4C1O2 | 29.955 | 13 | −186278.52833 |  | −0.339 | 0.5821 |
| Our DFT code | r2scan (spin) | 500 | Lu4Pt4Ir4Ti4Fe4C1O2 | 29.955 | 13 | −186278.57395 |  | −0.581 | 0.8642 |
| Our DFT code | r2scan (spin) | 500 | Lu4Pt4Ir4Ti4Fe4C1O2 | 29.955 | 13 | −186278.57027 |  | −0.729 | 0.7306 |
| Our DFT code | r2scan (spin) | 500 | Lu4Pt4Ir4Ti4Fe4C1O2 | 29.955 | 13 | −186278.61032 |  | −0.760 | 0.1831 |
| Our DFT code | r2scan (spin) | 500 | Lu4Pt4Ir4Ti4Fe4C1O2 | 29.955 | 13 | −186278.61254 |  | −0.753 | 0.3610 |
| Our DFT code | r2scan (spin) | 500 | Lu4Pt4Ir4Ti4Fe4C1O2 | 29.955 | 13 | −186278.61685 |  | −0.816 | 0.1486 |
| Our DFT code | r2scan (spin) | 500 | Lu4Pt4Ir4Ti4Fe4C1O2 | 29.955 | 13 | −186278.61781 |  | −0.837 | 0.1502 |
| Our DFT code | r2scan (spin) | 500 | Lu4Pt4Ir4Ti4Fe4C1O2 | 29.955 | 13 | −186278.63949 |  | −0.591 | 0.4522 |
| Our DFT code | r2scan (spin) | 500 | Lu4Pt4Ir4Ti4Fe4C1O2 | 29.955 | 13 | −186278.47948 |  | 0.091 | 0.3498 |
| Our DFT code | r2scan (spin) | 500 | Lu4Pt4Ir4Ti4Fe4C1O2 | 29.955 | 13 | −186278.53421 |  | −0.070 | 0.3008 |
| Our DFT code | r2scan (spin) | 500 | Lu4Pt4Ir4Ti4Fe4C1O2 | 29.955 | 13 | −186278.54649 |  | −0.262 | 0.2781 |
| Our DFT code | r2scan (spin) | 500 | Lu4Pt4Ir4Ti4Fe4C1O2 | 29.955 | 13 | −186278.55740 |  | −0.522 | 0.1942 |
| Our DFT code | r2scan (spin) | 500 | Lu4Pt4Ir4Ti4Fe4C1O2 | 29.955 | 13 | −186278.55885 |  | −0.599 | 0.1760 |
| Our DFT code | r2scan (spin) | 500 | Lu4Pt4Ir4Ti4Fe4C1O2 | 29.955 | 13 | −186278.55929 |  | −0.597 | 0.1770 |
| Our DFT code | r2scan (spin) | 500 | Lu4Pt4Ir4Ti4Fe4C1O2 | 29.955 | 13 | −186278.58161 |  | −0.375 | 0.9521 |
| Our DFT code | r2scan (spin) | 500 | Lu4Pt4Ir4Ti4Fe4C1O2 | 29.955 | 13 | −186277.68193 |  | −0.686 | 0.5150 |
| Our DFT code | r2scan (spin) | 500 | Lu4Pt4Ir4Ti4Fe4C1O2 | 29.955 | 13 | −186277.69723 |  | −0.705 | 0.5831 |
| Our DFT code | r2scan (spin) | 500 | Lu4Pt4Ir4Ti4Fe4C1O2 | 29.955 | 13 | −186277.72265 |  | −0.723 | 0.4927 |
| Our DFT code | r2scan (spin) | 500 | Lu4Pt4Ir4Ti4Fe4C1O2 | 29.955 | 13 | −186277.76705 |  | −0.739 | 0.3956 |
| Our DFT code | r2scan (spin) | 500 | Lu4Pt4Ir4Ti4Fe4C1O2 | 29.955 | 13 | −186277.84222 |  | −0.723 | 0.3771 |
| Our DFT code | r2scan (spin) | 500 | Lu4Pt4Ir4Ti4Fe4C1O2 | 29.955 | 13 | −186277.90937 |  | −0.694 | 0.4096 |
| Our DFT code | r2scan (spin) | 500 | Lu4Pt4Ir4Ti4Fe4C1O2 | 29.955 | 13 | −186277.96164 |  | −0.677 | 0.4035 |
| Our DFT code | r2scan (spin) | 500 | Lu4Pt4Ir4Ti4Fe4C1O2 | 29.955 | 13 | −186278.00986 |  | −0.660 | 0.3958 |
| Our DFT code | r2scan (spin) | 500 | Lu4Pt4Ir4Ti4Fe4C1O2 | 29.955 | 13 | −186278.05879 |  | −0.645 | 0.3951 |
| Our DFT code | r2scan (spin) | 500 | Lu4Pt4Ir4Ti4Fe4C1O2 | 29.955 | 13 | −186278.09356 |  | −0.649 | 0.5312 |
| Our DFT code | r2scan (spin) | 500 | Lu4Pt4Ir4Ti4Fe4C1O2 | 29.955 | 13 | −186278.26801 |  | −0.715 | 0.7447 |
| Our DFT code | r2scan (spin) | 500 | Lu4Pt4Ir4Ti4Fe4C1O2 | 29.955 | 13 | −186278.68619 |  | −0.597 | 1.4235 |
| Our DFT code | r2scan (spin) | 500 | Lu4Pt4Ir4Ti4Fe4C1O2 | 29.955 | 13 | −186279.18308 |  | −0.132 | 1.2089 |
| Our DFT code | r2scan (spin) | 500 | Lu4Pt4Ir4Ti4Fe4C1O2 | 29.955 | 13 | −186279.30535 |  | −0.083 | 1.2858 |
| Our DFT code | r2scan (spin) | 500 | Lu4Pt4Ir4Ti4Fe4C1O2 | 29.955 | 9 | −186279.30655 |  | −0.074 | 1.2817 |
| Our DFT code | r2scan (spin) | 500 | Lu4Pt4Ir4Ti4Fe4C1O2 | 29.955 | 9 | −186279.01071 |  | −0.283 | 2.1327 |
| Our DFT code | r2scan (spin) | 500 | Lu4Pt4Ir4Ti4Fe4C1O2 | 29.955 | 9 | −186278.99274 |  | 0.006 | 1.0878 |
| Our DFT code | r2scan (spin) | 500 | Lu4Pt4Ir4Ti4Fe4C1O2 | 29.955 | 9 | −186278.50837 |  | −0.111 | 0.9266 |
| Our DFT code | r2scan (spin) | 500 | Lu4Pt4Ir4Ti4Fe4C1O2 | 29.955 | 9 | −186279.86297 |  | −1.526 | 0.2295 |
| Our DFT code | r2scan (spin) | 500 | Lu4Pt4Ir4Ti4Fe4C1O2 | 29.955 | 9 | −186279.86332 |  | −1.535 | 0.2099 |
| Our DFT code | r2scan (spin) | 500 | Lu4Pt4Ir4Ti4Fe4C1O2 | 29.955 | 13 | −186278.94158 |  | −0.460 | 0.1422 |
| Our DFT code | r2scan (spin) | 500 | Lu4Pt4Ir4Ti4Fe4C1O2 | 29.955 | 34 | −186278.60793 |  | −0.831 | 0.1532 |
| Our DFT code | r2scan (spin) | 500 | Lu4Pt4Ir4Ti4Fe4 | 34.449 | 21 | −184890.13528 |  | −0.670 | 0.0216 |
| Our DFT code | r2scan (spin) | 500 | Lu4Pt4Ir4Ti4Fe4C1O2 | 29.955 | 21 | −186279.82894 |  | −1.527 | 0.2157 |
| Our DFT code | r2scan (spin) | 500 | Lu4Pt4Ir4Ti4Fe4 | 34.449 | 9 | −184890.14377 |  | −0.649 | 0.0527 |
| Our DFT code | r2scan (spin) | 500 | Lu4Pt4Ir4Ti4Fe4C1O2 | 29.955 | 34 | −186278.93102 |  | −0.460 | 0.1435 |
